# A pull to the peak of the stress for S2: La2Cr5O18

Its self-consistent runs, the preliminary ones and those for corrections included. Energies and band edges depend on the cutoff and k-points, and different programs and functionals share no zero. A gap that is reported also takes in k-points off these meshes
| Program | Functional | Cutoff (eV) | Cell | Å³/atom | k-points | Energy (eV) | Band edges on its mesh (eV) | Pressure (GPa) | Largest force (eV/Å) |
| --- | --- | --- | --- | --- | --- | --- | --- | --- | --- |
| Our DFT code | r2scan+rvv10 | 500 | La2Cr5O18 | 15.100 | 12 | −39672.66451 | 3.1485 5.6799 | −0.003 | 0.0024 |
| Our DFT code | r2scan+rvv10 | 500 | La2Cr5O18 | 15.100 | 33 | −39672.66445 | 3.1485 5.6799 | −0.003 | 0.0024 |
| Our DFT code | r2scan+rvv10 | 500 | La2Cr5O18 | 15.165 | 14 | −39672.65460 | 3.0890 5.6782 | −0.296 | 0.0008 |
| Our DFT code | r2scan+rvv10 | 500 | La2Cr5O18 | 15.338 | 14 | −39672.64355 | 2.9734 5.5490 | −0.760 | 0.0015 |
| Our DFT code | r2scan+rvv10 | 500 | La2Cr5O18 | 15.293 | 14 | −39672.65183 | 2.9981 5.5767 | −0.447 | 0.0019 |
| Our DFT code | r2scan+rvv10 | 500 | La2Cr5O18 | 15.165 | 14 | −39672.65030 | 3.0873 5.6798 | −0.275 | 0.0004 |
| Our DFT code | r2scan+rvv10 | 500 | La2Cr5O18 | 15.165 | 14 | −39672.65466 | 3.0883 5.6775 | −0.273 | 0.0021 |
| Our DFT code | r2scan+rvv10 | 500 | La2Cr5O18 | 15.354 | 14 | −39672.52076 | 2.9460 5.5745 | −0.999 | 0.0011 |
| Our DFT code | r2scan+rvv10 | 500 | La2Cr5O18 | 15.339 | 14 | −39672.52081 | 2.9560 5.5856 | −0.975 | 0.0020 |
| Our DFT code | r2scan+rvv10 | 500 | La2Cr5O18 | 15.550 | 14 | −39672.16452 | 2.8889 5.4913 | −1.583 | 0.0004 |
| Our DFT code | r2scan+rvv10 | 500 | La2Cr5O18 | 15.542 | 14 | −39672.16504 | 2.8915 5.4974 | −1.556 | 0.0019 |
| Our DFT code | r2scan+rvv10 | 500 | La2Cr5O18 | 15.720 | 14 | −39671.73750 | 2.8301 5.4354 | −1.491 | 0.0097 |
| Our DFT code | r2scan+rvv10 | 500 | La2Cr5O18 | 15.762 | 14 | −39671.73904 | 2.7940 5.4051 | −1.549 | 0.0037 |
| Our DFT code | r2scan+rvv10 | 500 | La2Cr5O18 | 15.960 | 14 | −39671.35996 | 2.6709 5.3316 | −1.118 | 0.0068 |
| Our DFT code | r2scan+rvv10 | 500 | La2Cr5O18 | 16.056 | 14 | −39671.36274 | 2.6053 5.2638 | −1.276 | 0.0033 |
| Our DFT code | r2scan+rvv10 | 500 | La2Cr5O18 | 16.070 | 14 | −39671.36275 | 2.5970 5.2549 | −1.296 | 0.0023 |
| Our DFT code | r2scan+rvv10 | 500 | La2Cr5O18 | 15.918 | 14 | −39671.54115 | 2.6988 5.3285 | −1.450 | 0.0074 |
| Our DFT code | r2scan+rvv10 | 500 | La2Cr5O18 | 15.841 | 14 | −39671.63788 | 2.7472 5.3664 | −1.512 | 0.0074 |
